# Phonons of AgCl in DFT: Na13Li5Cu4Ag2Cl24

Calculated with VASP (r²SCAN+rVV10) and phonopy.

## The displacements

| Run | Atom | Displacement (Å) | Energy above the undisplaced cell (meV) | Restoring force over displacement (eV/Å²) | Electronic steps |
| --- | --- | --- | --- | --- | --- |
| 1 | Cl 1 | −0.0053 −0.0107 −0.0160 | 0.56 | 2.830 | 10 |
| 2 | Ag 21 | −0.0053 −0.0107 −0.0160 | 0.46 | 2.325 | 10 |
| 3 | Cl 1 | 0.0053 0.0107 0.0160 | 0.56 | 2.829 | 10 |
| 4 | Ag 21 | 0.0053 0.0107 0.0160 | 0.46 | 2.319 | 11 |

## The run that the report quotes

```
DAV:   4    -0.516616065194E+03    0.20978E-02   -0.36585E-02  6840   0.135E+00    0.308E-01
DAV:   5    -0.516615292176E+03    0.77302E-03   -0.63329E-03  7616   0.491E-01    0.794E-02
DAV:   6    -0.516615278189E+03    0.13987E-04   -0.57926E-04  8376   0.927E-02    0.388E-02
DAV:   7    -0.516615321975E+03   -0.43786E-04   -0.14021E-04  6544   0.426E-02    0.196E-02
DAV:   8    -0.516615312464E+03    0.95118E-05   -0.20067E-05  6448   0.282E-02    0.101E-02
DAV:   9    -0.516615316207E+03   -0.37435E-05   -0.13294E-06  3008   0.483E-03    0.415E-03
DAV:  10    -0.516615316999E+03   -0.79167E-06   -0.10450E-06  2728   0.483E-03
   1 F= -.51661532E+03 E0= -.51661532E+03  d E =-.404963E-34
```

```
  FREE ENERGIE OF THE ION-ELECTRON SYSTEM (eV)
  ---------------------------------------------------
  free  energy   TOTEN  =      -516.61531700 eV

  energy  without entropy=     -516.61531700  energy(sigma->0) =     -516.61531700
 POSITION                                       TOTAL-FORCE (eV/Angst)
 -----------------------------------------------------------------------------------
     -0.00535     -0.01069     -0.01604         0.015185      0.029928      0.045574
     -2.75154    -13.75771     -5.50308        -0.000148     -0.008740     -0.007726
     -2.75154    -11.00616     -2.75154        -0.007638      0.000061     -0.006178
     -2.75154     -8.25462     -0.00000         0.003577     -0.000177      0.000745
     -5.50308    -11.00616     -5.50308         0.000620      0.000117      0.000457
     -5.50308     -8.25462     -2.75154        -0.000215      0.000050     -0.000594
     -0.00000     -5.50308     -5.50308        -0.007427      0.000013     -0.006140
      0.00000     -2.75154     -2.75154        -0.000092     -0.009025     -0.007972
      2.75154     -5.50308     -2.75154         0.000652      0.000121      0.000475
      0.00000     -8.25462     -8.25462         0.003589     -0.000104      0.000734
      0.00000    -13.75771     -8.25462        -0.005417     -0.003871      0.001182
     -0.00000    -11.00616     -5.50308        -0.000195      0.000174      0.000818
      0.00000     -8.25462     -2.75154         0.000408      0.004860      0.001128
      0.00000     -5.50308     -0.00000         0.000539      0.001757      0.001492
     -2.75154     -8.25462     -5.50308         0.000417      0.004856      0.001126
     -2.75154     -5.50308     -2.75154        -0.000239      0.000135      0.000700
     -5.50308     -5.50308     -0.00000         0.005254      0.000070     -0.000776
      2.75154    -11.00616     -8.25462         0.005158      0.000057     -0.000826
      2.75154     -8.25462     -5.50308        -0.000227      0.000049     -0.000592
     -2.75154     -2.75154     -0.00000        -0.005470     -0.003861      0.001225
     -8.25462     -8.25462     -2.75154         0.001325      0.000756      0.002208
      0.00000    -11.00616     -2.75154         0.000405      0.000438     -0.017416
     -0.00000     -8.25462     -0.00000         0.000031     -0.010760      0.000508
     -2.75154    -11.00616     -5.50308        -0.000008      0.000812      0.000938
     -2.75154     -8.25462     -2.75154         0.000171     -0.000628      0.000017
     -2.75154     -5.50308     -0.00000        -0.000745      0.001026     -0.000142
     -5.50308     -8.25462     -0.00000        -0.001409      0.000605      0.000226
     -8.25462    -11.00616     -5.50308        -0.005564      0.000269      0.000489
      2.75154     -8.25462     -8.25462        -0.001497      0.000592      0.000127
      2.75154     -5.50308     -5.50308         0.002017      0.000076      0.000099
     -5.50308     -5.50308     -2.75154         0.000154      0.000054      0.001055
      2.75154     -8.25462     -2.75154         0.000664     -0.000449     -0.000662
      0.00000    -11.00616     -8.25462        -0.000670      0.000855     -0.000131
     -0.00000     -8.25462     -5.50308         0.000353     -0.000689     -0.000019
      0.00000     -5.50308     -2.75154        -0.000107      0.000997      0.000950
      0.00000     -2.75154     -0.00000         0.000141     -0.011445      0.000586
     -5.50308     -8.25462     -5.50308         0.000682     -0.000508     -0.000544
      5.50308     -8.25462     -5.50308         0.001112      0.000838      0.002066
      5.50308     -5.50308     -2.75154        -0.005686      0.000435      0.000567
     -2.75154     -5.50308     -5.50308         0.000299      0.000256     -0.015774
 -----------------------------------------------------------------------------------
    total drift:                               -0.000206     -0.000810     -0.000190
```

## Frequencies at the wave vectors that the supercell holds, in THz

(−0.100, 0.200, 0.300): 0.81 1.36 2.48 3.90 4.65 5.49

(0.500, 0.000, 0.500): 0.86 0.86 1.47 4.86 4.86 5.92

(−0.400, −0.200, 0.200): 1.11 1.62 2.29 4.02 5.18 5.59

(0.250, −0.500, −0.250): 1.22 1.22 2.38 4.35 5.43 5.43

(−0.450, −0.100, −0.150): 1.27 2.00 2.43 2.87 3.95 5.89

Further known sources of error: the phonons' missing dipole–dipole term.
